# A pull to the peak of the stress for S1: MnAg2B12O21

Its self-consistent runs, the preliminary ones and those for corrections included. Energies and band edges depend on the cutoff and k-points, and different programs and functionals share no zero. A gap that is reported also takes in k-points off these meshes
| Program | Functional | Cutoff (eV) | Cell | Å³/atom | k-points | Energy (eV) | Band edges on its mesh (eV) | Pressure (GPa) | Largest force (eV/Å) |
| --- | --- | --- | --- | --- | --- | --- | --- | --- | --- |
| Our DFT code | r2scan+rvv10 (spin) | 500 | Ag2Mn1B12O21 | 10.024 | 11 | −32945.88256 | 5.1412 6.0162 | 0.127 | 0.0913 |
| Our DFT code | r2scan+rvv10 (spin) | 500 | Ag2Mn1B12O21 | 10.034 | 13 | −32945.88409 | 5.1227 6.0142 | −0.008 | 0.0068 |
| Our DFT code | r2scan+rvv10 (spin) | 500 | Ag2Mn1B12O21 | 10.034 | 26 | −32945.88408 | 5.1128 6.0142 | −0.008 | 0.0069 |
| Our DFT code | r2scan+rvv10 (spin) | 500 | Ag2Mn1B12O21 | 10.077 | 50 | −32945.87421 | 5.0710 5.9245 | −0.330 | 0.0017 |
| Our DFT code | r2scan+rvv10 (spin) | 500 | Ag2Mn1B12O21 | 10.178 | 50 | −32945.85928 | 4.9590 5.7555 | −1.048 | 0.0004 |
| Our DFT code | r2scan+rvv10 (spin) | 500 | Ag2Mn1B12O21 | 10.178 | 50 | −32945.86041 | 4.9774 5.7756 | −1.078 | 0.0010 |
| Our DFT code | r2scan+rvv10 (spin) | 500 | Ag2Mn1B12O21 | 10.077 | 50 | −32945.86889 | 5.0607 5.9118 | −0.356 | 0.0022 |
| Our DFT code | r2scan+rvv10 (spin) | 500 | Ag2Mn1B12O21 | 10.077 | 50 | −32945.85856 | 5.0694 5.8922 | −0.330 | 0.0013 |
| Our DFT code | r2scan+rvv10 (spin) | 500 | Ag2Mn1B12O21 | 10.077 | 50 | −32945.86263 | 5.0753 5.9108 | −0.319 | 0.0019 |
| Our DFT code | r2scan+rvv10 (spin) | 500 | Ag2Mn1B12O21 | 10.063 | 50 | −32945.87606 | 5.0801 5.9577 | −0.232 | 0.0022 |
| Our DFT code | r2scan+rvv10 (spin) | 500 | Ag2Mn1B12O21 | 10.144 | 50 | −32945.76203 | 4.9895 5.8012 | −0.961 | 0.0019 |
| Our DFT code | r2scan+rvv10 (spin) | 500 | Ag2Mn1B12O21 | 10.138 | 50 | −32945.76276 | 4.9989 5.8161 | −0.903 | 0.0012 |
| Our DFT code | r2scan+rvv10 (spin) | 500 | Ag2Mn1B12O21 | 10.218 | 50 | −32945.39903 | 4.9581 5.6329 | −2.229 | 0.0005 |
| Our DFT code | r2scan+rvv10 (spin) | 500 | Ag2Mn1B12O21 | 10.183 | 50 | −32945.40269 | 5.0023 5.6912 | −1.953 | 0.0009 |
| Our DFT code | r2scan+rvv10 (spin) | 500 | Ag2Mn1B12O21 | 10.179 | 50 | −32945.40291 | 5.0087 5.6938 | −1.941 | 0.0025 |
| Our DFT code | r2scan+rvv10 (spin) | 500 | Ag2Mn1B12O21 | 10.197 | 50 | −32944.75902 | 4.9468 5.6109 | −3.621 | 0.0095 |
| Our DFT code | r2scan+rvv10 (spin) | 500 | Ag2Mn1B12O21 | 10.142 | 50 | −32944.76604 | 4.9921 5.6977 | −3.376 | 0.0112 |
| Our DFT code | r2scan+rvv10 (spin) | 500 | Ag2Mn1B12O21 | 10.113 | 50 | −32944.76731 | 5.0289 5.7241 | −3.228 | 0.0069 |
| Our DFT code | r2scan+rvv10 (spin) | 500 | Ag2Mn1B12O21 | 10.127 | 50 | −32944.76728 | 5.0075 5.7098 | −3.330 | 0.0071 |
| Our DFT code | r2scan+rvv10 (spin) | 500 | Ag2Mn1B12O21 | 10.047 | 50 | −32943.74775 | 5.0012 5.7640 | −5.077 | 0.0122 |
| Our DFT code | r2scan+rvv10 (spin) | 500 | Ag2Mn1B12O21 | 10.088 | 50 | −32943.75004 | 4.9701 5.7213 | −5.197 | 0.0025 |
| Our DFT code | r2scan+rvv10 (spin) | 500 | Ag2Mn1B12O21 | 10.115 | 50 | −32943.75005 | 4.9379 5.6859 | −5.319 | 0.0097 |
| Our DFT code | r2scan+rvv10 (spin) | 500 | Ag2Mn1B12O21 | 10.080 | 50 | −32942.30662 | 4.9669 5.6020 | −7.138 | 0.0048 |
| Our DFT code | r2scan+rvv10 (spin) | 500 | Ag2Mn1B12O21 | 10.113 | 50 | −32942.30542 | 4.9285 5.5317 | −7.185 | 0.0079 |
| Our DFT code | r2scan+rvv10 (spin) | 500 | Ag2Mn1B12O21 | 10.090 | 50 | −32941.97469 |  | −4.674 | 0.0077 |
| Our DFT code | r2scan+rvv10 (spin) | 500 | Ag2Mn1B12O21 | 10.063 | 50 | −32942.39909 |  | −4.146 | 0.0106 |
| Our DFT code | r2scan+rvv10 (spin) | 500 | Ag2Mn1B12O21 | 9.916 | 50 | −32942.55914 | 4.9598 5.3670 | −3.480 | 0.0103 |
| Our DFT code | r2scan+rvv10 (spin) | 500 | Ag2Mn1B12O21 | 9.962 | 50 | −32942.55933 | 4.9049 5.3121 | −3.678 | 0.0125 |
| Our DFT code | r2scan+rvv10 (spin) | 500 | Ag2Mn1B12O21 | 9.966 | 50 | −32942.55877 | 4.9007 5.3094 | −3.662 | 0.0112 |
| Our DFT code | r2scan+rvv10 (spin) | 500 | Ag2Mn1B12O21 | 10.116 | 50 | −32943.07918 | 4.9344 5.6113 | −6.276 | 0.0041 |
| Our DFT code | r2scan+rvv10 (spin) | 500 | Ag2Mn1B12O21 | 10.104 | 50 | −32942.22594 |  | −5.337 | 0.0113 |
| Our DFT code | r2scan+rvv10 (spin) | 500 | Ag2Mn1B12O21 | 9.972 | 50 | −32942.51643 |  | −4.360 | 0.0100 |
| Our DFT code | r2scan+rvv10 (spin) | 500 | Ag2Mn1B12O21 | 9.948 | 50 | −32942.56862 |  | −4.645 | 0.0022 |
| Our DFT code | r2scan+rvv10 (spin) | 500 | Ag2Mn1B12O21 | 9.992 | 50 | −32942.57377 |  | −4.631 | 0.0101 |
| Our DFT code | r2scan+rvv10 (spin) | 500 | Ag2Mn1B12O21 | 10.115 | 50 | −32942.70455 | 4.9335 5.5750 | −6.734 | 0.0109 |
| Our DFT code | r2scan+rvv10 (spin) | 500 | Ag2Mn1B12O21 | 10.109 | 50 | −32941.88463 | 4.9284 5.4831 | −7.540 | 0.0097 |
